# Tests for magnetic moments: Y2Ti3Pb3H30

The nominal charges in Y2Ti3Pb3H30 are Y +3, Ti +4, Pb +4 and H -1.

Our DFT code, spin-polarised r²SCAN, polymorph S187, seeded moments: parallel (some lines and columns)
Crystal: 38 atoms, lattice volume = 511.285 Å³
Starting moments: Σ|m| = 38 μB on 38 of 38 sites
SCF iter   1: F=-51014.110496 eV  dr2=4.94e2  M=4.179 μB ∫|m|=5.927 μB
SCF iter   2: F=-51431.435364 eV  dr2=6.33e1  M=3.424 μB ∫|m|=4.462 μB
SCF iter  19: F=-51479.563756 eV  dr2=1.12e-2  M=2.271 μB ∫|m|=2.626 μB
SCF iter  36: F=-51479.567600 eV  dr2=1.89e-6  M=2.244 μB ∫|m|=2.598 μB
SCF converged after 36 iterations
Magnetization: 2.2441 μB (66.1220 up, 63.8780 down)
Absolute magnetization: 2.6055 μB (∫|ρ↑−ρ↓|, with the PAW one-centre terms)
E sigma→0 (E₀):  -51479.564662 eV

Our DFT code, spin-polarised r²SCAN, polymorph S27, seeded moments: parallel (some lines and columns)
Crystal: 38 atoms, lattice volume = 507.162 Å³
Starting moments: Σ|m| = 38 μB on 38 of 38 sites
SCF iter   1: F=-51129.092991 eV  dr2=3.68e2  M=4.052 μB ∫|m|=5.946 μB
SCF iter   2: F=-51445.393842 eV  dr2=4.29e1  M=3.243 μB ∫|m|=4.368 μB
SCF iter  14: F=-51480.427941 eV  dr2=3.53e-3  M=0.764 μB ∫|m|=1.111 μB
SCF iter  26: F=-51480.432199 eV  dr2=2.99e-8  M=0.756 μB ∫|m|=1.180 μB
SCF converged after 26 iterations
Magnetization: 0.7558 μB (65.3779 up, 64.6221 down)
Absolute magnetization: 1.2061 μB (∫|ρ↑−ρ↓|, with the PAW one-centre terms)
E sigma→0 (E₀):  -51480.430242 eV

Our DFT code, spin-polarised r²SCAN, polymorph S5, seeded moments: parallel (some lines and columns)
Crystal: 38 atoms, lattice volume = 459.978 Å³
Starting moments: Σ|m| = 38 μB on 38 of 38 sites
SCF iter   1: F=-50529.026691 eV  dr2=9.76e2  M=5.309 μB ∫|m|=6.901 μB
SCF iter   2: F=-51097.015452 eV  dr2=4.00e2  M=4.404 μB ∫|m|=5.304 μB
SCF iter  55: F=-51480.506945 eV  dr2=2.93e-3  M=1.233 μB ∫|m|=1.669 μB
SCF iter 108: F=-51480.509759 eV  dr2=1.21e-6  M=1.237 μB ∫|m|=1.663 μB
SCF converged after 108 iterations
Magnetization: 1.2369 μB (65.6185 up, 64.3815 down)
Absolute magnetization: 1.6903 μB (∫|ρ↑−ρ↓|, with the PAW one-centre terms)
E sigma→0 (E₀):  -51480.505941 eV

Our DFT code, spin-polarised r²SCAN, polymorph F1 (state F1-1), seeded moments: parallel (some lines and columns)
Crystal: 38 atoms, lattice volume = 449.549 Å³
Starting moments: Σ|m| = 38 μB on 38 of 38 sites
SCF iter   1: F=-50442.102311 eV  dr2=1.06e3  M=4.746 μB ∫|m|=6.225 μB
SCF iter   2: F=-51116.265817 eV  dr2=3.80e2  M=3.479 μB ∫|m|=4.428 μB
SCF iter  15: F=-51480.517518 eV  dr2=1.70e-1  M=1.624 μB ∫|m|=1.925 μB
SCF iter  29: F=-51480.631938 eV  dr2=5.33e-7  M=1.590 μB ∫|m|=1.826 μB
SCF converged after 29 iterations
Magnetization: 1.5904 μB (65.7952 up, 64.2048 down)
Absolute magnetization: 1.8424 μB (∫|ρ↑−ρ↓|, with the PAW one-centre terms)
E sigma→0 (E₀):  -51480.630853 eV

Our DFT code, spin-polarised r²SCAN, polymorph F2 (state F2-1), seeded moments: parallel (some lines and columns)
Crystal: 38 atoms, lattice volume = 459.621 Å³
Starting moments: Σ|m| = 38 μB on 38 of 38 sites
SCF iter   1: F=-50996.195632 eV  dr2=5.12e2  M=4.999 μB ∫|m|=6.542 μB
SCF iter   2: F=-51337.457339 eV  dr2=1.59e2  M=4.287 μB ∫|m|=5.187 μB
SCF iter  44: F=-51480.589808 eV  dr2=1.18e-3  M=1.647 μB ∫|m|=1.913 μB
SCF iter  87: F=-51480.590444 eV  dr2=1.66e-6  M=1.648 μB ∫|m|=1.912 μB
SCF converged after 87 iterations
Magnetization: 1.6480 μB (65.8240 up, 64.1760 down)
Absolute magnetization: 1.9132 μB (∫|ρ↑−ρ↓|, with the PAW one-centre terms)
E sigma→0 (E₀):  -51480.587356 eV

Our DFT code, spin-polarised r²SCAN, polymorph S1, seeded moments: parallel (some lines and columns)
Crystal: 38 atoms, lattice volume = 434.528 Å³
Starting moments: Σ|m| = 38 μB on 38 of 38 sites
SCF iter   1: F=-50579.917113 eV  dr2=9.25e2  M=5.001 μB ∫|m|=6.587 μB
SCF iter   2: F=-51330.608276 eV  dr2=1.62e2  M=3.995 μB ∫|m|=4.871 μB
SCF iter  28: F=-51480.532235 eV  dr2=1.08e-2  M=0.510 μB ∫|m|=1.413 μB
SCF iter  54: F=-51480.542579 eV  dr2=1.58e-6  M=0.409 μB ∫|m|=1.551 μB
SCF converged after 54 iterations
Magnetization: 0.4091 μB (65.2045 up, 64.7955 down)
Absolute magnetization: 1.5507 μB (∫|ρ↑−ρ↓|, with the PAW one-centre terms)
E sigma→0 (E₀):  -51480.539292 eV

Our DFT code, spin-polarised r²SCAN, polymorph S16, seeded moments: parallel (some lines and columns)
Crystal: 38 atoms, lattice volume = 469.332 Å³
Starting moments: Σ|m| = 38 μB on 38 of 38 sites
SCF iter   1: F=-50529.075047 eV  dr2=9.76e2  M=5.279 μB ∫|m|=6.810 μB
SCF iter   2: F=-51083.327207 eV  dr2=4.13e2  M=4.385 μB ∫|m|=5.311 μB
SCF iter  51: F=-51480.420001 eV  dr2=4.81e-5  M=1.209 μB ∫|m|=1.414 μB
SCF iter 101: F=-51480.420028 eV  dr2=1.26e-6  M=1.211 μB ∫|m|=1.414 μB
SCF converged after 101 iterations
Magnetization: 1.2106 μB (65.6053 up, 64.3947 down)
Absolute magnetization: 1.4268 μB (∫|ρ↑−ρ↓|, with the PAW one-centre terms)
E sigma→0 (E₀):  -51480.417109 eV

Our DFT code, spin-polarised r²SCAN, polymorph S21, seeded moments: parallel (some lines and columns)
Crystal: 38 atoms, lattice volume = 460.718 Å³
Starting moments: Σ|m| = 38 μB on 38 of 38 sites
SCF iter   1: F=-50903.579914 eV  dr2=6.05e2  M=5.053 μB ∫|m|=6.453 μB
SCF iter   2: F=-51263.328303 eV  dr2=2.35e2  M=3.857 μB ∫|m|=4.815 μB
SCF iter  33: F=-51480.540726 eV  dr2=1.67e-3  M=1.141 μB ∫|m|=1.750 μB
SCF iter  65: F=-51480.541837 eV  dr2=1.39e-6  M=1.134 μB ∫|m|=1.742 μB
SCF converged after 65 iterations
Magnetization: 1.1344 μB (65.5672 up, 64.4328 down)
Absolute magnetization: 1.7631 μB (∫|ρ↑−ρ↓|, with the PAW one-centre terms)
E sigma→0 (E₀):  -51480.540259 eV

Our DFT code, spin-polarised r²SCAN, polymorph S28, seeded moments: parallel (some lines and columns)
Crystal: 38 atoms, lattice volume = 494.122 Å³
Starting moments: Σ|m| = 38 μB on 38 of 38 sites
SCF iter   1: F=-50520.565406 eV  dr2=9.85e2  M=5.022 μB ∫|m|=6.567 μB
SCF iter   2: F=-51186.015037 eV  dr2=3.09e2  M=4.062 μB ∫|m|=4.975 μB
SCF iter  38: F=-51480.415381 eV  dr2=5.95e-4  M=0.764 μB ∫|m|=1.181 μB
SCF iter  75: F=-51480.415646 eV  dr2=1.73e-6  M=0.764 μB ∫|m|=1.178 μB
SCF converged after 75 iterations
Magnetization: 0.7638 μB (65.3819 up, 64.6181 down)
Absolute magnetization: 1.2036 μB (∫|ρ↑−ρ↓|, with the PAW one-centre terms)
E sigma→0 (E₀):  -51480.413716 eV

Our DFT code, spin-polarised r²SCAN, polymorph S4, seeded moments: parallel (some lines and columns)
Crystal: 38 atoms, lattice volume = 439.382 Å³
Starting moments: Σ|m| = 38 μB on 38 of 38 sites
SCF iter   1: F=-50577.552649 eV  dr2=9.27e2  M=5.025 μB ∫|m|=6.616 μB
SCF iter   2: F=-51077.137928 eV  dr2=4.20e2  M=4.825 μB ∫|m|=6.041 μB
SCF iter  39: F=-51480.558883 eV  dr2=2.93e-3  M=1.004 μB ∫|m|=1.475 μB
SCF iter  76: F=-51480.559739 eV  dr2=1.69e-6  M=1.000 μB ∫|m|=1.504 μB
SCF converged after 76 iterations
Magnetization: 1.0000 μB (65.5000 up, 64.5000 down)
Absolute magnetization: 1.5306 μB (∫|ρ↑−ρ↓|, with the PAW one-centre terms)
E sigma→0 (E₀):  -51480.557487 eV

Our DFT code, spin-polarised r²SCAN, polymorph S6, seeded moments: parallel (some lines and columns)
Crystal: 38 atoms, lattice volume = 447.050 Å³
Starting moments: Σ|m| = 38 μB on 38 of 38 sites
SCF iter   1: F=-50564.418209 eV  dr2=9.40e2  M=5.001 μB ∫|m|=6.609 μB
SCF iter   2: F=-51341.088555 eV  dr2=1.52e2  M=3.891 μB ∫|m|=4.795 μB
SCF iter  19: F=-51480.531104 eV  dr2=2.89e-2  M=0.654 μB ∫|m|=0.951 μB
SCF iter  37: F=-51480.558789 eV  dr2=7.94e-7  M=0.662 μB ∫|m|=1.225 μB
SCF converged after 37 iterations
Magnetization: 0.6623 μB (65.3311 up, 64.6689 down)
Absolute magnetization: 1.2354 μB (∫|ρ↑−ρ↓|, with the PAW one-centre terms)
E sigma→0 (E₀):  -51480.554819 eV

Our DFT code, spin-polarised r²SCAN, polymorph S7, seeded moments: parallel (some lines and columns)
Crystal: 38 atoms, lattice volume = 444.673 Å³
Starting moments: Σ|m| = 38 μB on 38 of 38 sites
SCF iter   1: F=-50557.606325 eV  dr2=9.47e2  M=5.002 μB ∫|m|=6.607 μB
SCF iter   2: dr2=1.03e5  M=2.896 μB ∫|m|=4.305 μB
SCF iter  21: F=-51480.554349 eV  dr2=9.34e-3  M=0.641 μB ∫|m|=1.075 μB
SCF iter  40: F=-51480.559918 eV  dr2=9.15e-7  M=0.679 μB ∫|m|=1.260 μB
SCF converged after 40 iterations
Magnetization: 0.6785 μB (65.3393 up, 64.6607 down)
Absolute magnetization: 1.2718 μB (∫|ρ↑−ρ↓|, with the PAW one-centre terms)
E sigma→0 (E₀):  -51480.555875 eV

Our DFT code, spin-polarised r²SCAN, polymorph S8, seeded moments: parallel (some lines and columns)
Crystal: 38 atoms, lattice volume = 447.928 Å³
Starting moments: Σ|m| = 38 μB on 38 of 38 sites
SCF iter   1: F=-50576.005434 eV  dr2=9.29e2  M=5.001 μB ∫|m|=6.611 μB
SCF iter   2: F=-51342.143488 eV  dr2=1.51e2  M=3.889 μB ∫|m|=4.794 μB
SCF iter  29: F=-51480.547483 eV  dr2=7.26e-3  M=0.507 μB ∫|m|=1.481 μB
SCF iter  57: F=-51480.554797 eV  dr2=3.56e-7  M=0.433 μB ∫|m|=1.581 μB
SCF converged after 57 iterations
Magnetization: 0.4329 μB (65.2164 up, 64.7836 down)
Absolute magnetization: 1.5808 μB (∫|ρ↑−ρ↓|, with the PAW one-centre terms)
E sigma→0 (E₀):  -51480.551532 eV
